# Phonons of S8 in DFT: Bi3SbW3I32

Calculated with VASP (r²SCAN+rVV10) and phonopy.

## The displacements

| Run | Atom | Displacement (Å) | Energy above the undisplaced cell (meV) | Restoring force over displacement (eV/Å²) | Electronic steps |
| --- | --- | --- | --- | --- | --- |
| 1 | Sb 1 | 0.0200 −0.0000 −0.0001 | 1.37 | 5.787 | 22 |
| 2 | Sb 1 | 0.0099 0.0174 0.0000 | 1.08 | 5.041 | 22 |
| 3 | Sb 1 | 0.0033 0.0071 0.0184 | 0.86 | 5.379 | 19 |
| 4 | I 2 | 0.0200 −0.0000 −0.0001 | 0.35 | 2.036 | 19 |
| 5 | I 2 | 0.0099 0.0174 0.0000 | 0.59 | 2.454 | 21 |
| 6 | I 2 | 0.0033 0.0071 0.0184 | 0.81 | 2.778 | 22 |
| 7 | I 3 | 0.0200 −0.0000 −0.0001 | 0.40 | 4.892 | 19 |
| 8 | I 3 | 0.0099 0.0174 0.0000 | 0.41 | 2.017 | 21 |
| 9 | I 3 | 0.0033 0.0071 0.0184 | 0.44 | 3.786 | 18 |
| 10 | I 4 | 0.0200 −0.0000 −0.0001 | 0.70 | 2.452 | 17 |
| 11 | I 4 | 0.0099 0.0174 0.0000 | 0.38 | 2.239 | 17 |
| 12 | I 4 | 0.0033 0.0071 0.0184 | 0.55 | 2.090 | 19 |
| 13 | I 5 | 0.0200 −0.0000 −0.0001 | 1.54 | 6.581 | 25 |
| 14 | I 5 | 0.0099 0.0174 0.0000 | 0.60 | 2.043 | 31 |
| 15 | I 5 | 0.0033 0.0071 0.0184 | 0.54 | 3.293 | 26 |
| 16 | I 6 | 0.0200 −0.0000 −0.0001 | 0.78 | 4.884 | 20 |
| 17 | I 6 | 0.0099 0.0174 0.0000 | 0.23 | 1.308 | 31 |
| 18 | I 6 | 0.0033 0.0071 0.0184 | 0.70 | 2.363 | 30 |
| 19 | I 7 | 0.0200 −0.0000 −0.0001 | 0.42 | 2.073 | 19 |
| 20 | I 7 | 0.0099 0.0174 0.0000 | 0.73 | 4.813 | 42 |
| 21 | I 7 | 0.0033 0.0071 0.0184 | 0.14 | 2.776 | 29 |
| 22 | I 8 | 0.0200 −0.0000 −0.0001 | 0.47 | 2.072 | 40 |
| 23 | I 8 | 0.0099 0.0174 0.0000 | 0.67 | 3.232 | 40 |
| 24 | I 8 | 0.0033 0.0071 0.0184 | 0.43 | 4.112 | 18 |
| 25 | I 9 | 0.0200 −0.0000 −0.0001 | 0.13 | 1.441 | 29 |
| 26 | I 9 | 0.0099 0.0174 0.0000 | 0.69 | 2.576 | 18 |
| 27 | I 9 | 0.0033 0.0071 0.0184 | 0.46 | 3.140 | 20 |
| 28 | I 10 | 0.0200 −0.0000 −0.0001 | 1.32 | 5.115 | 22 |
| 29 | I 10 | 0.0099 0.0174 0.0000 | 0.79 | 2.325 | 17 |
| 30 | I 10 | 0.0033 0.0071 0.0184 | 1.14 | 5.195 | 19 |
| 31 | I 11 | 0.0200 −0.0000 −0.0001 | 0.30 | 1.602 | 30 |
| 32 | I 11 | 0.0099 0.0174 0.0000 | 0.10 | 1.806 | 20 |
| 33 | I 11 | 0.0033 0.0071 0.0184 | 0.47 | 2.936 | 20 |
| 34 | I 12 | 0.0200 −0.0000 −0.0001 | 0.36 | 1.037 | 21 |
| 35 | I 12 | 0.0099 0.0174 0.0000 | 0.30 | 2.263 | 21 |
| 36 | I 12 | 0.0033 0.0071 0.0184 | 0.18 | 1.350 | 19 |
| 37 | I 13 | 0.0200 −0.0000 −0.0001 | 0.28 | 1.754 | 17 |
| 38 | I 13 | 0.0099 0.0174 0.0000 | 0.08 | 2.396 | 24 |
| 39 | I 13 | 0.0033 0.0071 0.0184 | 1.04 | 2.441 | 22 |
| 40 | I 14 | 0.0200 −0.0000 −0.0001 | 1.46 | 7.743 | 21 |
| 41 | I 14 | 0.0099 0.0174 0.0000 | 1.16 | 6.342 | 19 |
| 42 | I 14 | 0.0033 0.0071 0.0184 | 1.91 | 9.675 | 20 |
| 43 | I 15 | 0.0200 −0.0000 −0.0001 | 0.09 | 2.704 | 19 |
| 44 | I 15 | 0.0099 0.0174 0.0000 | 0.06 | 1.579 | 19 |
| 45 | I 15 | 0.0033 0.0071 0.0184 | 0.62 | 2.967 | 19 |
| 46 | I 16 | 0.0200 −0.0000 −0.0001 | 0.33 | 2.062 | 40 |
| 47 | I 16 | 0.0099 0.0174 0.0000 | 0.68 | 3.300 | 41 |
| 48 | I 16 | 0.0033 0.0071 0.0184 | 0.68 | 3.663 | 20 |
| 49 | I 17 | 0.0200 −0.0000 −0.0001 | 0.55 | 3.123 | 17 |
| 50 | I 17 | 0.0099 0.0174 0.0000 | 0.33 | 2.368 | 20 |
| 51 | I 17 | 0.0033 0.0071 0.0184 | 0.44 | 3.397 | 24 |
| 52 | I 18 | 0.0200 −0.0000 −0.0001 | 0.72 | 2.930 | 26 |
| 53 | I 18 | 0.0099 0.0174 0.0000 | 0.49 | 3.189 | 24 |
| 54 | I 18 | 0.0033 0.0071 0.0184 | 0.51 | 4.021 | 21 |
| 55 | I 19 | 0.0200 −0.0000 −0.0001 | 0.19 | 2.754 | 19 |
| 56 | I 19 | 0.0099 0.0174 0.0000 | 0.47 | 2.860 | 40 |
| 57 | I 19 | 0.0033 0.0071 0.0184 | 1.34 | 4.605 | 21 |
| 58 | I 20 | 0.0200 −0.0000 −0.0001 | 0.75 | 3.111 | 21 |
| 59 | I 20 | 0.0099 0.0174 0.0000 | 0.12 | 1.358 | 17 |
| 60 | I 20 | 0.0033 0.0071 0.0184 | 0.40 | 2.010 | 21 |
| 61 | I 21 | 0.0200 −0.0000 −0.0001 | 1.05 | 5.820 | 17 |
| 62 | I 21 | 0.0099 0.0174 0.0000 | 0.50 | 2.650 | 32 |
| 63 | I 21 | 0.0033 0.0071 0.0184 | 1.00 | 4.001 | 25 |
| 64 | I 22 | 0.0200 −0.0000 −0.0001 | 0.96 | 4.688 | 23 |
| 65 | I 22 | 0.0099 0.0174 0.0000 | 1.05 | 4.935 | 41 |
| 66 | I 22 | 0.0033 0.0071 0.0184 | 1.08 | 6.488 | 19 |
| 67 | I 23 | 0.0200 −0.0000 −0.0001 | 1.64 | 6.230 | 40 |
| 68 | I 23 | 0.0099 0.0174 0.0000 | 0.84 | 1.948 | 18 |
| 69 | I 23 | 0.0033 0.0071 0.0184 | 1.35 | 4.396 | 23 |
| 70 | I 24 | 0.0200 −0.0000 −0.0001 | 0.62 | 2.076 | 20 |
| 71 | I 24 | 0.0099 0.0174 0.0000 | 1.04 | 5.444 | 25 |
| 72 | I 24 | 0.0033 0.0071 0.0184 | 0.72 | 2.921 | 25 |
| 73 | I 25 | 0.0200 −0.0000 −0.0001 | 0.46 | 2.885 | 21 |
| 74 | I 25 | 0.0099 0.0174 0.0000 | 0.82 | 3.548 | 20 |
| 75 | I 25 | 0.0033 0.0071 0.0184 | 0.40 | 3.200 | 29 |
| 76 | I 26 | 0.0200 −0.0000 −0.0001 | 1.02 | 5.644 | 24 |
| 77 | I 26 | 0.0099 0.0174 0.0000 | 0.41 | 1.853 | 23 |
| 78 | I 26 | 0.0033 0.0071 0.0184 | 0.95 | 3.667 | 21 |
| 79 | I 27 | 0.0200 −0.0000 −0.0001 | 0.53 | 2.114 | 21 |
| 80 | I 27 | 0.0099 0.0174 0.0000 | 1.07 | 6.116 | 21 |
| 81 | I 27 | 0.0033 0.0071 0.0184 | 0.59 | 2.577 | 19 |
| 82 | I 28 | 0.0200 −0.0000 −0.0001 | 1.43 | 5.979 | 32 |
| 83 | I 28 | 0.0099 0.0174 0.0000 | 1.51 | 6.362 | 16 |
| 84 | I 28 | 0.0033 0.0071 0.0184 | 1.20 | 6.591 | 25 |
| 85 | I 29 | 0.0200 −0.0000 −0.0001 | 1.16 | 4.945 | 15 |
| 86 | I 29 | 0.0099 0.0174 0.0000 | 1.00 | 5.016 | 23 |
| 87 | I 29 | 0.0033 0.0071 0.0184 | 1.02 | 5.889 | 25 |
| 88 | I 30 | 0.0200 −0.0000 −0.0001 | 0.45 | 2.248 | 25 |
| 89 | I 30 | 0.0099 0.0174 0.0000 | 1.80 | 7.561 | 21 |
| 90 | I 30 | 0.0033 0.0071 0.0184 | 0.50 | 2.436 | 21 |
| 91 | I 31 | 0.0200 −0.0000 −0.0001 | 0.43 | 2.035 | 20 |
| 92 | I 31 | 0.0099 0.0174 0.0000 | 1.16 | 5.314 | 23 |
| 93 | I 31 | 0.0033 0.0071 0.0184 | 0.42 | 2.129 | 16 |
| 94 | I 32 | 0.0200 −0.0000 −0.0001 | 0.97 | 5.154 | 20 |
| 95 | I 32 | 0.0099 0.0174 0.0000 | 1.21 | 6.288 | 18 |
| 96 | I 32 | 0.0033 0.0071 0.0184 | 1.11 | 6.937 | 40 |
| 97 | I 33 | 0.0200 −0.0000 −0.0001 | 0.32 | 1.878 | 19 |
| 98 | I 33 | 0.0099 0.0174 0.0000 | 1.33 | 6.211 | 22 |
| 99 | I 33 | 0.0033 0.0071 0.0184 | 0.67 | 2.772 | 18 |
| 100 | W 34 | 0.0200 −0.0000 −0.0001 | 1.54 | 8.576 | 21 |
| 101 | W 34 | 0.0099 0.0174 0.0000 | 1.82 | 9.206 | 18 |
| 102 | W 34 | 0.0033 0.0071 0.0184 | 2.05 | 8.921 | 19 |
| 103 | W 35 | 0.0200 −0.0000 −0.0001 | 1.95 | 8.736 | 21 |
| 104 | W 35 | 0.0099 0.0174 0.0000 | 1.91 | 8.630 | 23 |
| 105 | W 35 | 0.0033 0.0071 0.0184 | 1.75 | 7.827 | 20 |
| 106 | W 36 | 0.0200 −0.0000 −0.0001 | 2.11 | 11.817 | 21 |
| 107 | W 36 | 0.0099 0.0174 0.0000 | 1.93 | 12.445 | 21 |
| 108 | W 36 | 0.0033 0.0071 0.0184 | 2.54 | 11.177 | 20 |
| 109 | Bi 37 | 0.0200 −0.0000 −0.0001 | 1.25 | 5.167 | 31 |
| 110 | Bi 37 | 0.0099 0.0174 0.0000 | 1.32 | 5.204 | 20 |
| 111 | Bi 37 | 0.0033 0.0071 0.0184 | 1.24 | 5.058 | 20 |
| 112 | Bi 38 | 0.0200 −0.0000 −0.0001 | 1.04 | 5.231 | 22 |
| 113 | Bi 38 | 0.0099 0.0174 0.0000 | 1.10 | 5.211 | 40 |
| 114 | Bi 38 | 0.0033 0.0071 0.0184 | 0.69 | 4.988 | 20 |
| 115 | Bi 39 | 0.0200 −0.0000 −0.0001 | 1.00 | 4.779 | 20 |
| 116 | Bi 39 | 0.0099 0.0174 0.0000 | 0.98 | 4.446 | 20 |
| 117 | Bi 39 | 0.0033 0.0071 0.0184 | 0.86 | 4.465 | 20 |
| 118 | Sb 1 | −0.0200 0.0000 0.0001 | 1.01 | 6.143 | 18 |
| 119 | Sb 1 | −0.0099 −0.0174 −0.0000 | 0.93 | 5.084 | 21 |
| 120 | Sb 1 | −0.0033 −0.0071 −0.0184 | 1.36 | 5.663 | 51 |
| 121 | I 2 | −0.0200 0.0000 0.0001 | 0.48 | 2.095 | 18 |
| 122 | I 2 | −0.0099 −0.0174 −0.0000 | 0.41 | 2.521 | 21 |
| 123 | I 2 | −0.0033 −0.0071 −0.0184 | 0.31 | 2.817 | 38 |
| 124 | I 3 | −0.0200 0.0000 0.0001 | 1.61 | 5.176 | 19 |
| 125 | I 3 | −0.0099 −0.0174 −0.0000 | 0.40 | 2.028 | 19 |
| 126 | I 3 | −0.0033 −0.0071 −0.0184 | 1.07 | 3.758 | 26 |
| 127 | I 4 | −0.0200 0.0000 0.0001 | 0.28 | 2.464 | 22 |
| 128 | I 4 | −0.0099 −0.0174 −0.0000 | 0.52 | 2.250 | 21 |
| 129 | I 4 | −0.0033 −0.0071 −0.0184 | 0.29 | 2.117 | 22 |
| 130 | I 5 | −0.0200 0.0000 0.0001 | 1.13 | 6.867 | 17 |
| 131 | I 5 | −0.0099 −0.0174 −0.0000 | 0.17 | 1.980 | 23 |
| 132 | I 5 | −0.0033 −0.0071 −0.0184 | 0.79 | 3.332 | 21 |
| 133 | I 6 | −0.0200 0.0000 0.0001 | 1.12 | 4.594 | 19 |
| 134 | I 6 | −0.0099 −0.0174 −0.0000 | 0.25 | 1.261 | 21 |
| 135 | I 6 | −0.0033 −0.0071 −0.0184 | 0.25 | 2.470 | 22 |
| 136 | I 7 | −0.0200 0.0000 0.0001 | 0.41 | 2.079 | 24 |
| 137 | I 7 | −0.0099 −0.0174 −0.0000 | 1.21 | 4.919 | 26 |
| 138 | I 7 | −0.0033 −0.0071 −0.0184 | 1.00 | 2.863 | 21 |
| 139 | I 8 | −0.0200 0.0000 0.0001 | 0.37 | 2.052 | 21 |
| 140 | I 8 | −0.0099 −0.0174 −0.0000 | 0.60 | 3.091 | 40 |
| 141 | I 8 | −0.0033 −0.0071 −0.0184 | 1.19 | 3.959 | 19 |
| 142 | I 9 | −0.0200 0.0000 0.0001 | 0.44 | 1.481 | 60 |
| 143 | I 9 | −0.0099 −0.0174 −0.0000 | 0.30 | 2.573 | 22 |
| 144 | I 9 | −0.0033 −0.0071 −0.0184 | 0.76 | 3.001 | 55 |
| 145 | I 10 | −0.0200 0.0000 0.0001 | 0.70 | 4.946 | 20 |
| 146 | I 10 | −0.0099 −0.0174 −0.0000 | 0.14 | 2.307 | 61 |
| 147 | I 10 | −0.0033 −0.0071 −0.0184 | 0.92 | 5.179 | 18 |
| 148 | I 11 | −0.0200 0.0000 0.0001 | 0.11 | 1.542 | 24 |
| 149 | I 11 | −0.0099 −0.0174 −0.0000 | 0.64 | 1.866 | 19 |
| 150 | I 11 | −0.0033 −0.0071 −0.0184 | 0.73 | 3.040 | 21 |
| 151 | I 12 | −0.0200 0.0000 0.0001 | 0.05 | 1.088 | 20 |
| 152 | I 12 | −0.0099 −0.0174 −0.0000 | 0.60 | 2.233 | 25 |
| 153 | I 12 | −0.0033 −0.0071 −0.0184 | 0.36 | 1.350 | 29 |
| 154 | I 13 | −0.0200 0.0000 0.0001 | 0.43 | 1.755 | 20 |
| 155 | I 13 | −0.0099 −0.0174 −0.0000 | 0.89 | 2.417 | 29 |
| 156 | I 13 | −0.0033 −0.0071 −0.0184 | −0.05 | 2.465 | 20 |
| 157 | I 14 | −0.0200 0.0000 0.0001 | 1.59 | 7.469 | 21 |
| 158 | I 14 | −0.0099 −0.0174 −0.0000 | 1.36 | 6.227 | 20 |
| 159 | I 14 | −0.0033 −0.0071 −0.0184 | 1.90 | 9.356 | 20 |
| 160 | I 15 | −0.0200 0.0000 0.0001 | 1.02 | 2.801 | 21 |
| 161 | I 15 | −0.0099 −0.0174 −0.0000 | 0.57 | 1.532 | 21 |
| 162 | I 15 | −0.0033 −0.0071 −0.0184 | 0.55 | 2.840 | 23 |
| 163 | I 16 | −0.0200 0.0000 0.0001 | 0.52 | 2.129 | 40 |
| 164 | I 16 | −0.0099 −0.0174 −0.0000 | 0.66 | 3.420 | 21 |
| 165 | I 16 | −0.0033 −0.0071 −0.0184 | 0.83 | 3.858 | 21 |
| 166 | I 17 | −0.0200 0.0000 0.0001 | 0.73 | 3.272 | 31 |
| 167 | I 17 | −0.0099 −0.0174 −0.0000 | 0.60 | 2.261 | 21 |
| 168 | I 17 | −0.0033 −0.0071 −0.0184 | 0.90 | 3.301 | 21 |
| 169 | I 18 | −0.0200 0.0000 0.0001 | 0.44 | 2.858 | 23 |
| 170 | I 18 | −0.0099 −0.0174 −0.0000 | 0.84 | 3.389 | 26 |
| 171 | I 18 | −0.0033 −0.0071 −0.0184 | 1.13 | 4.208 | 18 |
| 172 | I 19 | −0.0200 0.0000 0.0001 | 0.92 | 2.777 | 18 |
| 173 | I 19 | −0.0099 −0.0174 −0.0000 | 0.66 | 2.742 | 40 |
| 174 | I 19 | −0.0033 −0.0071 −0.0184 | 0.47 | 4.411 | 20 |
| 175 | I 20 | −0.0200 0.0000 0.0001 | 0.47 | 2.948 | 25 |
| 176 | I 20 | −0.0099 −0.0174 −0.0000 | 0.43 | 1.394 | 20 |
| 177 | I 20 | −0.0033 −0.0071 −0.0184 | 0.42 | 2.026 | 18 |
| 178 | I 21 | −0.0200 0.0000 0.0001 | 1.31 | 5.859 | 20 |
| 179 | I 21 | −0.0099 −0.0174 −0.0000 | 0.55 | 2.578 | 19 |
| 180 | I 21 | −0.0033 −0.0071 −0.0184 | 0.61 | 4.030 | 22 |
| 181 | I 22 | −0.0200 0.0000 0.0001 | 0.90 | 4.754 | 20 |
| 182 | I 22 | −0.0099 −0.0174 −0.0000 | 0.90 | 4.819 | 27 |
| 183 | I 22 | −0.0033 −0.0071 −0.0184 | 1.48 | 6.152 | 17 |
| 184 | I 23 | −0.0200 0.0000 0.0001 | 0.81 | 5.993 | 40 |
| 185 | I 23 | −0.0099 −0.0174 −0.0000 | −0.05 | 1.950 | 28 |
| 186 | I 23 | −0.0033 −0.0071 −0.0184 | 0.43 | 4.475 | 21 |
| 187 | I 24 | −0.0200 0.0000 0.0001 | 0.21 | 2.067 | 18 |
| 188 | I 24 | −0.0099 −0.0174 −0.0000 | 1.11 | 5.281 | 19 |
| 189 | I 24 | −0.0033 −0.0071 −0.0184 | 0.45 | 2.923 | 46 |
| 190 | I 25 | −0.0200 0.0000 0.0001 | 0.71 | 2.948 | 17 |
| 191 | I 25 | −0.0099 −0.0174 −0.0000 | 0.61 | 3.636 | 16 |
| 192 | I 25 | −0.0033 −0.0071 −0.0184 | 0.89 | 3.228 | 20 |
| 193 | I 26 | −0.0200 0.0000 0.0001 | 1.18 | 5.675 | 25 |
| 194 | I 26 | −0.0099 −0.0174 −0.0000 | 0.33 | 1.869 | 19 |
| 195 | I 26 | −0.0033 −0.0071 −0.0184 | 0.51 | 3.599 | 18 |
| 196 | I 27 | −0.0200 0.0000 0.0001 | 0.31 | 2.110 | 21 |
| 197 | I 27 | −0.0099 −0.0174 −0.0000 | 1.33 | 5.884 | 30 |
| 198 | I 27 | −0.0033 −0.0071 −0.0184 | 0.42 | 2.463 | 25 |
| 199 | I 28 | −0.0200 0.0000 0.0001 | 0.93 | 5.945 | 50 |
| 200 | I 28 | −0.0099 −0.0174 −0.0000 | 1.07 | 6.544 | 19 |
| 201 | I 28 | −0.0033 −0.0071 −0.0184 | 1.47 | 6.853 | 20 |
| 202 | I 29 | −0.0200 0.0000 0.0001 | 0.84 | 5.026 | 21 |
| 203 | I 29 | −0.0099 −0.0174 −0.0000 | 1.00 | 4.829 | 18 |
| 204 | I 29 | −0.0033 −0.0071 −0.0184 | 1.38 | 5.928 | 24 |
| 205 | I 30 | −0.0200 0.0000 0.0001 | 0.44 | 2.213 | 22 |
| 206 | I 30 | −0.0099 −0.0174 −0.0000 | 1.32 | 8.015 | 19 |
| 207 | I 30 | −0.0033 −0.0071 −0.0184 | 0.48 | 2.422 | 19 |
| 208 | I 31 | −0.0200 0.0000 0.0001 | 0.39 | 2.036 | 33 |
| 209 | I 31 | −0.0099 −0.0174 −0.0000 | 0.97 | 5.370 | 35 |
| 210 | I 31 | −0.0033 −0.0071 −0.0184 | 0.44 | 2.171 | 20 |
| 211 | I 32 | −0.0200 0.0000 0.0001 | 1.05 | 4.891 | 29 |
| 212 | I 32 | −0.0099 −0.0174 −0.0000 | 1.26 | 6.096 | 18 |
| 213 | I 32 | −0.0033 −0.0071 −0.0184 | 1.62 | 6.654 | 40 |
| 214 | I 33 | −0.0200 0.0000 0.0001 | 0.44 | 1.879 | 20 |
| 215 | I 33 | −0.0099 −0.0174 −0.0000 | 1.14 | 6.196 | 20 |
| 216 | I 33 | −0.0033 −0.0071 −0.0184 | 0.44 | 2.722 | 21 |
| 217 | W 34 | −0.0200 0.0000 0.0001 | 1.87 | 8.581 | 36 |
| 218 | W 34 | −0.0099 −0.0174 −0.0000 | 1.88 | 9.250 | 19 |
| 219 | W 34 | −0.0033 −0.0071 −0.0184 | 1.53 | 8.976 | 18 |
| 220 | W 35 | −0.0200 0.0000 0.0001 | 1.51 | 8.586 | 18 |
| 221 | W 35 | −0.0099 −0.0174 −0.0000 | 1.55 | 8.701 | 18 |
| 222 | W 35 | −0.0033 −0.0071 −0.0184 | 1.39 | 7.852 | 18 |
| 223 | W 36 | −0.0200 0.0000 0.0001 | 2.69 | 12.182 | 26 |
| 224 | W 36 | −0.0099 −0.0174 −0.0000 | 3.07 | 12.516 | 18 |
| 225 | W 36 | −0.0033 −0.0071 −0.0184 | 2.08 | 11.869 | 23 |
| 226 | Bi 37 | −0.0200 0.0000 0.0001 | 0.83 | 5.254 | 21 |
| 227 | Bi 37 | −0.0099 −0.0174 −0.0000 | 0.75 | 5.112 | 19 |
| 228 | Bi 37 | −0.0033 −0.0071 −0.0184 | 0.78 | 4.936 | 17 |
| 229 | Bi 38 | −0.0200 0.0000 0.0001 | 1.07 | 5.304 | 23 |
| 230 | Bi 38 | −0.0099 −0.0174 −0.0000 | 1.02 | 5.339 | 40 |
| 231 | Bi 38 | −0.0033 −0.0071 −0.0184 | 1.32 | 5.078 | 17 |
| 232 | Bi 39 | −0.0200 0.0000 0.0001 | 0.90 | 4.656 | 45 |
| 233 | Bi 39 | −0.0099 −0.0174 −0.0000 | 0.80 | 4.429 | 21 |
| 234 | Bi 39 | −0.0033 −0.0071 −0.0184 | 0.94 | 4.545 | 27 |

## The run that the report quotes

```
DAV:  20    -0.114551054002E+04    0.87956E-04   -0.61393E-04  4780   0.568E-02    0.314E-01
DAV:  21    -0.114551058541E+04   -0.45390E-04   -0.11281E-04  4228   0.281E-02    0.333E-01
DAV:  22    -0.114551056563E+04    0.19780E-04   -0.18483E-05  4656   0.174E-02    0.272E-01
DAV:  23    -0.114551058257E+04   -0.16944E-04   -0.11558E-05  3712   0.105E-02    0.242E-01
DAV:  24    -0.114551057582E+04    0.67565E-05   -0.34846E-05  4324   0.163E-02    0.156E-01
DAV:  25    -0.114551056526E+04    0.10558E-04   -0.17181E-05  4348   0.130E-02    0.114E-01
DAV:  26    -0.114551056573E+04   -0.46846E-06   -0.88102E-06  3552   0.745E-03
   1 F= -.11455106E+04 E0= -.11455106E+04  d E =-.541423E-12
```

```
  FREE ENERGIE OF THE ION-ELECTRON SYSTEM (eV)
  ---------------------------------------------------
  free  energy   TOTEN  =     -1145.51056573 eV

  energy  without entropy=    -1145.51056573  energy(sigma->0) =    -1145.51056573
 POSITION                                       TOTAL-FORCE (eV/Angst)
 -----------------------------------------------------------------------------------
      5.86798      5.22087     13.10577        -0.011352      0.002090      0.014839
     12.38903      5.66700     11.16474         0.008905      0.000687     -0.020963
     13.01267     11.51428      4.81582         0.036750     -0.021320      0.014773
      8.54931      4.58634     11.19270        -0.011839      0.014830     -0.013373
     12.96995      4.68919      5.13789        -0.080464      0.026891      0.047113
      1.31573      0.53268      1.36672         0.009665     -0.005949     -0.013344
      5.07304      4.45798      4.75030         0.002201      0.013041      0.016612
     10.30984     13.56277     11.39626        -0.002698     -0.001422      0.021314
      5.33204      7.49370     11.30964         0.007873     -0.015512      0.013768
      9.17030      6.88425      8.11023        -0.055979      0.016355      0.033920
     10.52455      7.77188      1.53998        -0.000099      0.013570     -0.000892
      9.73862      3.41544      1.39038        -0.007731      0.013335      0.005745
      5.42405      1.95085      1.45351         0.002714      0.021945     -0.039570
      9.08018      4.84673      4.85717        -0.099333     -0.040583     -0.085044
     17.63778     11.64772     11.04021         0.022037      0.003498     -0.008224
     15.13452      9.53575      0.48140         0.000400     -0.008945      0.009020
     13.66016     10.55333     11.29476         0.003607      0.005260      0.009882
      6.24227      6.28375      1.39640        -0.006340      0.013918      0.011997
      9.50313      9.13943     11.34899         0.018922     -0.005282     -0.026204
     13.95119      4.96000      1.43517        -0.004925      0.013301     -0.005864
      7.25891      8.17193      4.58094         0.008710     -0.002835     -0.014789
     15.22482      8.03361      4.23557         0.004568     -0.001654      0.019210
      3.21417      3.33122      7.87838        -0.010188     -0.018331     -0.022600
     11.13753     10.39015      8.02089        -0.007471      0.003818     -0.009597
     12.96658      6.72654      8.52558         0.001674     -0.010815      0.026473
     15.04537     10.05768      7.57747         0.007608     -0.006211     -0.012103
     10.92584      3.50807      8.00147        -0.012015      0.023302     -0.024031
      7.03684      3.48711      7.87712        -0.013887     -0.009540      0.013734
      7.06914     10.18338      7.72646        -0.001401      0.006000      0.013963
     11.45890      7.99685      5.34457        -0.014312     -0.054384      0.019265
     16.94816     11.37632      4.55938         0.001600     -0.007637      0.005477
      9.27265     11.28662      4.79363         0.007105      0.003154      0.015855
      5.18537      6.84927      7.47958         0.004013     -0.009792     -0.001756
     11.01886     12.51516      6.39981        -0.020238      0.006572     -0.003954
      5.21554      9.10741      6.06070        -0.036140      0.000187     -0.015928
     10.86019      5.66456      6.48579         0.256970      0.035794     -0.016395
      6.96560      9.49212     13.20604        -0.015712     -0.010710     -0.003484
     11.25437     10.83707     13.15289         0.002761      0.001202      0.016176
     15.48071     12.61764     12.87300         0.004043     -0.007828      0.008980
 -----------------------------------------------------------------------------------
    total drift:                                0.001959     -0.000251     -0.000563
```

## Frequencies at the wave vectors that the supercell holds, in THz

Further known sources of error: the phonons' missing dipole–dipole term; the cell's limited size.
